# More states and competing phases in DFT: K6Rb6Tl6Hg7Au7F32

DFT here is VASP in r²SCAN+rVV10.

HgAu3, as DFT relaxed it:
Pm-3m; a 4.161, b 4.161, c 4.161, α 90.0, β 90.0, γ 90.0
Hg 1a 0.000 0.000 0.000
Au 3c 0.000 0.500 0.500
Hg has 12 neighbours at 2.94 Å; Au has 12 neighbours at 2.94 Å.

The relaxation of HgAu3 on the coarser k-mesh, printed by the script:
step   energy/eV  volume/Å³  force/(eV/Å)  pressure/GPa  cycles
   1   -196.9282      74.22             0        -3.776       9
   2  -196.95401     72.048             0         0.138      11

VASP's OSZICAR for HgAu3, on the final 8×8×8 k-mesh:
       N       E                     dE             d eps       ncg     rms          rms(c)
DAV:   1    -0.196905728232E+03   -0.19691E+03   -0.12084E+00  6640   0.117E+01    0.637E+00
DAV:   2    -0.196870857761E+03    0.34870E-01   -0.92854E-02  8880   0.372E+00    0.468E+00
DAV:   3    -0.196870799112E+03    0.58649E-04   -0.15667E-02  7376   0.108E+00    0.923E-01
DAV:   4    -0.196870414940E+03    0.38417E-03   -0.17075E-03  7696   0.626E-01    0.687E-02
DAV:   5    -0.196870433696E+03   -0.18756E-04   -0.72537E-05  6752   0.944E-02    0.281E-02
DAV:   6    -0.196870446087E+03   -0.12392E-04   -0.66366E-06  5408   0.195E-02    0.106E-02
DAV:   7    -0.196870451277E+03   -0.51895E-05   -0.12038E-06  4048   0.149E-02    0.181E-03
DAV:   8    -0.196870451623E+03   -0.34567E-06   -0.34532E-07  3840   0.838E-03
   1 F= -.19687045E+03 E0= -.19686676E+03  d E =-.737338E-02

HgAu5, as DFT relaxed it:
C2/m; a 5.109, b 8.739, c 5.077, α 90.0, β 109.5, γ 90.0
Hg 2d 0.500 0.000 0.500
Au 2a 0.000 0.000 0.000
Au 4g 0.500 0.168 0.000
Au 4h 0.500 0.666 0.500
Hg has 12 neighbours at 2.92–2.94 Å; Au has 12 neighbours at 2.90–2.95 Å.

The relaxation of HgAu5 on the coarser k-mesh, printed by the script:
step   energy/eV  volume/Å³  force/(eV/Å)  pressure/GPa  cycles
   1  -295.67995    110.268        0.0762        -4.167       9
   2  -295.72455      106.5        0.0274         0.685      11
   3  -295.73143    106.662         0.005          0.24      11
   4  -295.73356    106.983        0.0093        -0.132      10
   5  -295.73368    106.871        0.0054         0.016      11

VASP's OSZICAR for HgAu5, on the final 7×8×8 k-mesh:
       N       E                     dE             d eps       ncg     rms          rms(c)
DAV:   1    -0.295775895129E+03   -0.29578E+03   -0.21949E+00 27013   0.181E+01    0.889E+00
DAV:   2    -0.295735861285E+03    0.40034E-01   -0.19405E-01 33548   0.717E+00    0.610E+00
DAV:   3    -0.295736212184E+03   -0.35090E-03   -0.45525E-02 34252   0.215E+00    0.109E+00
DAV:   4    -0.295735045124E+03    0.11671E-02   -0.42130E-03 32132   0.108E+00    0.144E-01
DAV:   5    -0.295735071778E+03   -0.26654E-04   -0.53111E-04 35028   0.240E-01    0.536E-02
DAV:   6    -0.295735096164E+03   -0.24386E-04   -0.21762E-05 27004   0.899E-02    0.205E-02
DAV:   7    -0.295735102694E+03   -0.65300E-05   -0.24398E-06 13844   0.343E-02    0.411E-03
DAV:   8    -0.295735103890E+03   -0.11958E-05   -0.13995E-06 12580   0.218E-02
   1 F= -.29573510E+03 E0= -.29573047E+03  d E =-.926127E-02

HgAu4, as DFT relaxed it:
I4/m; a 6.439, b 6.439, c 4.331, α 90.0, β 90.0, γ 90.0
Hg 2a 0.000 0.000 0.000
Au 8h 0.198 0.598 0.000
Hg has 12 neighbours at 2.89–2.98 Å; Au has 12 neighbours at 2.85–2.99 Å.

The relaxation of HgAu4 on the coarser k-mesh, printed by the script:
step   energy/eV  volume/Å³  force/(eV/Å)  pressure/GPa  cycles
   1  -246.22073     92.386        0.0528        -3.675       9
   2  -246.25473     89.676        0.0151         0.068      10
   3  -246.25044      89.14        0.0414         1.301      10
   4  -246.25784     89.738        0.0154        -0.028      10
   5  -246.25814     89.755        0.0059         0.088      11
   6   -246.2584     89.769        0.0024        -0.014      11

VASP's OSZICAR for HgAu4, on the final 9×7×7 k-mesh:
       N       E                     dE             d eps       ncg     rms          rms(c)
DAV:   1    -0.246318320615E+03   -0.24632E+03   -0.17121E+00 38148   0.165E+01    0.767E+00
DAV:   2    -0.246285939130E+03    0.32381E-01   -0.14784E-01 48124   0.555E+00    0.524E+00
DAV:   3    -0.246286552475E+03   -0.61334E-03   -0.39597E-02 46884   0.199E+00    0.610E-01
DAV:   4    -0.246284837488E+03    0.17150E-02   -0.64745E-03 46660   0.135E+00    0.104E-01
DAV:   5    -0.246284902809E+03   -0.65322E-04   -0.37381E-04 47164   0.271E-01    0.402E-02
DAV:   6    -0.246284922578E+03   -0.19768E-04   -0.18917E-05 40500   0.549E-02    0.129E-02
DAV:   7    -0.246284928668E+03   -0.60904E-05   -0.13394E-06 20548   0.218E-02    0.397E-03
DAV:   8    -0.246284929761E+03   -0.10928E-05   -0.75590E-07 19159   0.140E-02
   1 F= -.24628493E+03 E0= -.24628205E+03  d E =-.575174E-02

Hg5Au6, as DFT relaxed it:
P63/mcm; a 7.065, b 7.065, c 10.178, α 90.0, β 90.0, γ 120.0
Hg 6g 0.588 0.000 0.250
Hg 4d 0.333 0.667 0.000
Au 12k 0.241 0.000 0.111
Hg has 10 or 12 neighbours at 2.83–3.32 Å; Au has 10 neighbours at 2.82–2.96 Å.

The relaxation of Hg5Au6 on the coarser k-mesh, printed by the script:
step    energy/eV  volume/Å³  force/(eV/Å)  pressure/GPa  cycles
   1  -1080.19698    450.865        0.0734        -2.544      10
   2  -1080.30827    438.461        0.0131        -0.206      11
   3  -1080.30699    437.312        0.0106          0.41      14
   4  -1080.30864    438.131        0.0058         0.196      15
   5   -1080.3089    438.376        0.0037         0.211      15
   6  -1080.30847     439.94        0.0047        -0.036      19

VASP's OSZICAR for Hg5Au6, on the final 6×6×4 k-mesh:
       N       E                     dE             d eps       ncg     rms          rms(c)
DAV:   1    -0.108060859545E+04   -0.10806E+04   -0.83397E+00 16404   0.202E+01    0.132E+01
DAV:   2    -0.108045363099E+04    0.15496E+00   -0.75827E-01 18436   0.565E+00    0.920E+00
DAV:   3    -0.108046102526E+04   -0.73943E-02   -0.32989E-01 19148   0.290E+00    0.114E+00
DAV:   4    -0.108044429066E+04    0.16735E-01   -0.75380E-02 16612   0.190E+00    0.524E-01
DAV:   5    -0.108044507689E+04   -0.78623E-03   -0.52506E-03 19820   0.401E-01    0.295E-01
DAV:   6    -0.108044513953E+04   -0.62640E-04   -0.40353E-04 18644   0.126E-01    0.111E-01
DAV:   7    -0.108044519340E+04   -0.53870E-04   -0.24204E-05  8236   0.394E-02    0.249E-02
DAV:   8    -0.108044519673E+04   -0.33289E-05   -0.60615E-06  6588   0.218E-02
   1 F= -.10804452E+04 E0= -.10804333E+04  d E =-.238421E-01

Further known sources of error: the mesh of k-points or wave vectors.
